# Phonons of ZnBr2 in DFT: La2CeZn3Pb3Br21

Calculated with VASP (r²SCAN+rVV10) and phonopy.

## The displacements

| Run | Atom | Displacement (Å) | Energy above the undisplaced cell (meV) | Restoring force over displacement (eV/Å²) | Electronic steps |
| --- | --- | --- | --- | --- | --- |
| 1 | Zn 1 | −0.0097 −0.0097 −0.0145 | 1.36 | 6.814 | 13 |
| 2 | Br 17 | −0.0097 −0.0097 −0.0145 | 0.69 | 5.461 | 13 |
| 3 | Br 17 | 0.0097 0.0097 0.0145 | 1.45 | 5.258 | 11 |
| 4 | Zn 1 | 0.0097 0.0097 0.0145 | 1.36 | 6.813 | 13 |

## The run that the report quotes

```
DAV:   7    -0.602260876835E+03    0.21067E-04   -0.18259E-03   720   0.777E-01    0.383E-02
DAV:   8    -0.602260798688E+03    0.78147E-04   -0.74922E-04   768   0.335E-01    0.140E-02
DAV:   9    -0.602260762313E+03    0.36375E-04   -0.11049E-04   736   0.217E-01    0.961E-03
DAV:  10    -0.602260742817E+03    0.19495E-04   -0.31960E-05   656   0.859E-02    0.445E-03
DAV:  11    -0.602260731771E+03    0.11046E-04   -0.48105E-06   424   0.573E-02    0.108E-03
DAV:  12    -0.602260729801E+03    0.19701E-05   -0.29081E-06   400   0.185E-02    0.113E-03
DAV:  13    -0.602260729944E+03   -0.14328E-06   -0.88111E-07   336   0.139E-02
   1 F= -.60226073E+03 E0= -.60226073E+03  d E =-.504140E-17
```

```
  FREE ENERGIE OF THE ION-ELECTRON SYSTEM (eV)
  ---------------------------------------------------
  free  energy   TOTEN  =      -602.26072994 eV

  energy  without entropy=     -602.26072994  energy(sigma->0) =     -602.26072994
 POSITION                                       TOTAL-FORCE (eV/Angst)
 -----------------------------------------------------------------------------------
     -5.77257     -5.77257     -0.01449         0.055906      0.062939      0.108147
     -9.60470      1.92094      0.00000        -0.014495      0.000592      0.013022
     -5.76282      1.92094      0.00000        -0.001874     -0.001877      0.004448
     -1.92094      1.92094      0.00000        -0.001943      0.000596      0.004608
     -5.76282     -1.92094      0.00000         0.000568     -0.001968      0.004567
     -1.92094     -1.92094      0.00000        -0.003396     -0.003415      0.000422
     -5.76282      5.76282      0.00000         0.000587     -0.014572      0.013060
     -9.60470     -1.92094      0.00000         0.001817      0.001794      0.000415
      0.00000      0.00000     -5.71240         0.000621     -0.000444     -0.001938
    -11.52564     -0.00000     -5.71240         0.000861      0.000819     -0.002672
     -7.68376      0.00000     -5.71240        -0.000812     -0.000333     -0.000933
     -3.84188      0.00000     -5.71240        -0.000588     -0.000576     -0.000615
     -7.68376     -3.84188     -5.71240         0.001854      0.001886     -0.001257
     -3.84188     -3.84188     -5.71240        -0.000391      0.000634     -0.001965
     -7.68376      3.84188     -5.71240        -0.001058     -0.001081     -0.001262
     -3.84188      3.84188     -5.71240        -0.000328     -0.000835     -0.000949
     -7.68376     -5.76282     -9.95419         0.003591     -0.000705     -0.029284
    -11.52564      1.92094     -9.95419        -0.049444     -0.000933     -0.073303
     -7.68376      1.92094     -9.95419         0.005220      0.000256     -0.020778
     -3.84188      1.92094     -9.95419        -0.000472      0.000261     -0.020176
     -7.68376     -1.92094     -9.95419        -0.000464     -0.000089     -0.020066
     -3.84188     -1.92094     -9.95419         0.000672      0.001099     -0.020759
     -7.68376      5.76282     -9.95419         0.003149      0.001542     -0.021467
    -11.52564     -1.92094     -9.95419        -0.003113      0.000336     -0.021892
    -13.44658     -0.00000     -7.18300        -0.000435      0.000150      0.020454
     -9.60470      0.00000     -7.18300         0.000159      0.000086      0.020679
     -5.76282     -0.00000     -7.18300         0.000364      0.000256      0.019682
     -1.92094      0.00000     -7.18300         0.000325      0.000277      0.019782
     -5.76282     -3.84188     -7.18300        -0.000413     -0.000354      0.020657
     -9.60470      3.84188     -7.18300         0.000477     -0.000080      0.020602
     -5.76282      3.84188     -7.18300         0.000564      0.000078      0.019694
     -9.60470     -3.84188     -7.18300        -0.000240     -0.000140      0.019764
    -13.44658     -0.00000     -1.47060        -0.000401     -0.054214     -0.037990
     -9.60470      0.00000     -1.47060         0.000385     -0.003053      0.016642
     -5.76282     -0.00000     -1.47060         0.000270     -0.000533      0.018383
     -1.92094      0.00000     -1.47060         0.001116      0.000590      0.018033
     -5.76282     -3.84188     -1.47060        -0.000645      0.002458      0.010518
     -9.60470      3.84188     -1.47060         0.001608      0.003262      0.017394
     -5.76282      3.84188     -1.47060         0.000259      0.005223      0.017759
     -9.60470     -3.84188     -1.47060        -0.000155     -0.000602      0.018551
     -7.68376     -5.76282     -4.24180        -0.000461     -0.000546     -0.018388
    -11.52564      1.92094     -4.24180         0.000227     -0.000480     -0.018575
     -7.68376      1.92094     -4.24180         0.000187      0.000279     -0.019076
     -3.84188      1.92094     -4.24180         0.000179      0.000475     -0.019105
     -7.68376     -1.92094     -4.24180        -0.000183     -0.000193     -0.019260
     -3.84188     -1.92094     -4.24180         0.000242      0.000130     -0.019124
     -7.68376      5.76282     -4.24180        -0.000041      0.000790     -0.018239
    -11.52564     -1.92094     -4.24180         0.000142      0.000216     -0.018210
 -----------------------------------------------------------------------------------
    total drift:                               -0.001838     -0.001246      0.001075
```

## Frequencies at the wave vectors that the supercell holds, in THz

(0.500, 0.000, 0.000): 1.08 1.08 1.27 1.27 1.52 1.52 2.07 2.07 3.22 3.22 5.21 5.21 5.65 5.65 6.45 6.45 6.82 6.82

(−0.250, −0.250, 0.000): 1.12 1.26 1.73 1.81 1.92 2.03 2.40 2.54 2.73 2.76 4.85 4.89 6.06 6.08 6.43 6.46 6.67 6.76

(0.500, 0.500, 0.000): 1.93 1.93 2.22 2.22 2.61 2.61 2.63 2.63 2.88 2.88 5.58 5.58 6.22 6.22 6.31 6.31 6.39 6.39

Further known sources of error: the mesh of k-points or wave vectors.
